# Thermal expansion and heat capacity: Cs3K4Hg9Au2Cl27, polymorph S17

The nominal charges in Cs3K4Hg9Au2Cl27 are Cs +1, K +1, Hg +2, Au +1 and Cl -1.

The phonons here are calculated in the learned interatomic potential that was used for the structure search.

## Polymorph S17

The structure (P-1, 45 atoms) was taken from DFT and relaxed again in the learned potential, since phonons need a structure at rest in the forces that are used. Its volume went from 28.766 to 28.798 Å³ per atom, a change of 0.1%, and the furthest that an atom moved within the cell was 0.098 Å. The conventional cell is then a = 9.227, b = 9.178 and c = 15.868 Å, with α = 99.4°, β = 101.3° and γ = 92.7°.

The force constants come from moving each of the 45 atoms of the primitive cell by ±0.02 Å along three axes, in a supercell of 1485 atoms whose shortest repeat is 36.4 Å. On a mesh of 8×8×6 wave vectors, which avoids Γ, the frequencies reach 11.82 THz and average 3.73 THz. As interpolated, the lowest is imaginary, at 0.27i THz, and the 0.28% of the modes that are imaginary or under 0.1 THz are left out of every sum.

The softest interpolated modes were calculated again in supercells that hold their wave vectors, which are given in the conventional cell's reciprocal axes.

| q | Atoms in the supercell | Lowest mode as interpolated (THz) | Calculated directly (THz) |
| --- | --- | --- | --- |
| (−1/2, −1/2, −1/2) | 90 | 0.28i | 0.27i |

The harmonic modes give the following.

| T (K) | Heat capacity at a fixed cell (J/(K mol of atoms)) | Vibrational entropy (J/(K mol of atoms)) |
| --- | --- | --- |
| 50 | 13.21 | 11.75 |
| 100 | 18.82 | 22.95 |
| 150 | 21.29 | 31.10 |
| 200 | 22.58 | 37.42 |
| 250 | 23.30 | 42.55 |
| 300 | 23.74 | 46.84 |
| 350 | 24.02 | 50.52 |
| 400 | 24.21 | 53.74 |
| 450 | 24.34 | 56.60 |
| 500 | 24.44 | 59.17 |
| 600 | 24.57 | 63.63 |
| 700 | 24.65 | 67.43 |
| 800 | 24.70 | 70.72 |
| 900 | 24.74 | 73.63 |
| 1000 | 24.76 | 76.24 |

As a test, six supercells were drawn from the harmonic phonons' own distribution of displacements, with zero-point motion. This is the rms force that the harmonic constants miss in them, as a share of the whole, at the first of 100, 300 and 600 K where it passes 40%. The test's supercell is smaller than the phonons', and has harmonic constants of its own. A large share need not shift an element's mean frequency much.

| T (K) | All atoms of S17 | Cl | K | Cs | Au | Hg |
| --- | --- | --- | --- | --- | --- | --- |
| 300 | 53% | 54% | 58% | 69% | 36% | 53% |

Polymorph S17's thermal expansion couldn't be calculated. To first order, warming to 300 K would strain it by 1.4% in the mean and 4.3% along one direction, and that theory is used only up to 1.7% and 3%. On the 8×8×6 mesh that gives the expansion, which can miss softer modes between its points, its lowest interpolated branch reaches 0.27i THz, and so soft a branch can make the strains from warming far too large. With the force constants interpolated between the supercell's own wave vectors, S17 has imaginary modes down to 0.28i THz, which are left out of any sum that meets them. At q = (−1/2, −1/2, −1/2) in the conventional cell's reciprocal axes, interpolation gives 0.28i THz, and a supercell that holds that wave vector gives 0.27i THz. So the potential has a weak instability there, and values that hang on the lowest modes are unsure. In S17 53% of the rms force at 300 K isn't harmonic, so its values at that temperature and above are rough. No separate long-range electric term is added to the phonons, so the splitting of longitudinal from transverse optical modes is missing at Γ and rough near it. Values above room temperature assume that the phase survives.
